# Excerpts of the magnetic runs: GdTlSnS4 (part 3 of 4)

These runs are our DFT code's, and start from VASP's structure. Unless another functional is named they are based on r²SCAN, with a Hubbard U where the polymorph has one.

The nominal charges in GdTlSnS4 are Gd +3, Tl +1, Sn +4 and S -2.

Our DFT code, linear response in r²SCAN+U, polymorph S4, in the lowest state of the search below, with U in = Gd 4.22 eV, cell repeated 1×1×1
Crystal: 56 atoms, lattice volume = 1355.853 Å³
Gd (atom 40 and its equivalents): n₀ = 7.0303, χ₀ = -0.0116 eV⁻¹, χ = -0.0113 eV⁻¹, U = 2.445 eV
Gd (atom 41 and its equivalents): n₀ = 7.0307, χ₀ = -0.0116 eV⁻¹, χ = -0.0113 eV⁻¹, U = 2.456 eV
Gd (atom 42 and its equivalents): n₀ = 7.0309, χ₀ = -0.0117 eV⁻¹, χ = -0.0114 eV⁻¹, U = 2.498 eV
Gd (atom 43 and its equivalents): n₀ = 7.0309, χ₀ = -0.0117 eV⁻¹, χ = -0.0113 eV⁻¹, U = 2.511 eV
Gd (atom 44 and its equivalents): n₀ = 7.0311, χ₀ = -0.0117 eV⁻¹, χ = -0.0114 eV⁻¹, U = 2.487 eV
Gd (atom 45 and its equivalents): n₀ = 7.0311, χ₀ = -0.0118 eV⁻¹, χ = -0.0114 eV⁻¹, U = 2.505 eV
Gd (atom 46 and its equivalents): n₀ = 7.0301, χ₀ = -0.0114 eV⁻¹, χ = -0.0111 eV⁻¹, U = 2.406 eV
Gd (atom 47 and its equivalents): n₀ = 7.0302, χ₀ = -0.0115 eV⁻¹, χ = -0.0112 eV⁻¹, U = 2.418 eV

Mean energy of the shell's filled levels (eV), polymorph S4, and the U at which r²SCAN+U meets HSE06: U in + (HSE06 − at U in) / (at U in + 1 − at U in)
element  measured from                      HSE06   at U in  at U in + 1  U (eV)
Gd       the mean of the filled S p levels  -4.062  -4.28    -4.815       3.81

U by element, polymorph S4. The U used comes from the state before the last search, as the mean over that element's sites, and the last column is how far it moves when recalculated in that search's lowest state
element  U used (eV)  from              change (eV)
Gd       4.22         matched to HSE06  -0.41

Occupation-matrix control in r²SCAN+U, polymorph S4, Gd with 7 electrons: 1 of 1 starts converged (its two orbital bases give 1 distinct high-spin filling), and the lowest 1 are listed. Heights are counted from the state that the search began with, which lies below them all
start                                              above lowest (eV an ion)  gap (eV)  moments (μB)
↑ x3 y3 z3 x(y2-z2) y(z2-x2) z(x2-y2) xyz, ↓ none  0.0012                    1.22      Gd |m| 7.01 to 7.02

Our DFT code, U-ramping in r²SCAN+U, polymorph S4 (some columns)
ramp step   1: up U = 0.0000 eV  F+E_penalty+E_count = -243797.98402345 eV  (n_scf = 29, accepted)
ramp step   2: up U = 0.2500 eV  F+E_penalty+E_count = -243797.90787430 eV  (n_scf = 9, accepted)
ramp step   3: up U = 0.5000 eV  F+E_penalty+E_count = -243797.83523071 eV  (n_scf = 9, accepted)
ramp step   4: up U = 1.0000 eV  F+E_penalty+E_count = -243797.69962801 eV  (n_scf = 11, accepted)
ramp step   5: up U = 1.5000 eV  F+E_penalty+E_count = -243797.57567599 eV  (n_scf = 10, accepted)
ramp step   6: up U = 2.2500 eV  F+E_penalty+E_count = -243797.40868584 eV  (n_scf = 11, accepted)
ramp step   7: up U = 3.0000 eV  F+E_penalty+E_count = -243797.26105367 eV  (n_scf = 10, accepted)
ramp step   8: up U = 3.7500 eV  F+E_penalty+E_count = -243797.12964523 eV  (n_scf = 10, accepted)
ramp step   9: up U = 4.2200 eV  F+E_penalty+E_count = -243797.05440875 eV  (n_scf = 10, accepted)

The routes to the ground state at that U, polymorph S4. Each is named for its start, which the run is free to leave. The fillings tried have the nominal charge's count of electrons, or one within an electron of it. Where none of them beat the state that the search began with, an element's lowest filling is that state's
route                          E (eV)         gap (eV)  moments (μB)
lowest of all                  -243797.06433  1.226     Gd +7.02,+7.02,+7.01,-7.03,+7.02,+7.02,+7.02,+7.02
each element's lowest filling  -243797.05441  1.223     Gd +7.01,+7.02,+7.01,+7.02,+7.02,+7.01,+7.02,+7.02
Our code's search              -243797.05441  1.223     Gd +7.01,+7.02,+7.01,+7.02,+7.02,+7.01,+7.02,+7.02
U-ramping                      -243797.05441  1.223     Gd +7.01,+7.02,+7.01,+7.02,+7.02,+7.01,+7.02,+7.02

The state that goes on, after relaxation of the cell and atoms in r²SCAN+U+D4, polymorph S4
state      atoms  volume (Å³ an atom)  space group  E (eV)         gap (eV)  moments (μB)
filling 1  56     24.644               Pm           -243804.98056  1.241     Gd +7.02,+7.02,+7.02,+7.02,+7.02,+7.02,+7.02,+7.02

The primitive cell to which the supercells and wavevectors below refer, and its spins, polymorph S4
a =   3.8234   0.0001   0.0001  (Å; length 3.823)
b =  -0.0003  11.2400   0.0144  (Å; length 11.240)
c =  -0.0003  -0.1764  32.1127  (Å; length 32.113)
element  fractional position   moment (μB)
Gd       0.5113 0.5750 0.0777  +7.02
Gd       0.5109 0.0657 0.4219  +7.02
Gd       0.5109 0.7275 0.4562  +7.01
Gd       0.5113 0.2393 0.0410  +7.02
Gd       0.5109 0.5677 0.5737  +7.02
Gd       0.5113 0.0722 0.9250  +7.02
Gd       0.5113 0.7346 0.9594  +7.02
Gd       0.5109 0.2278 0.5400  +7.02

Collinear spin orders in r²SCAN+U, polymorph S4: the lowest 14 of 32, each against parallel spins in its own supercell (rows of the matrix on the primitive cell)
supercell    spins             above parallel (meV a primitive cell)  gap (eV)
100/010/001  uudduudd          -33.421                                1.24
100/010/001  ududdudu          -33.399                                1.26
100/010/001  uduudduu          -24.996                                1.24
100/010/001  uuduudud          -24.977                                1.26
100/011/002  duduuuddududdduu  -23.872                                1.28
100/011/002  dduududuuuddudud  -23.865                                1.28
100/011/002  ddddduuuuuududdd  -23.559                                1.27
100/010/001  uudddduu          -23.298                                1.26
100/010/001  udududud          -23.286                                1.27
200/010/001  udduduudduududuu  -21.769                                1.28
200/010/001  udduduuduuududdu  -21.053                                1.28
110/020/001  duddddududuuuudu  -20.081                                1.28
100/010/001  uuuuuudd          -18.975                                1.25
100/010/001  uddududu          -18.967                                1.27

The order that is called the lowest from here on, polymorph S4
uudduudd in 100/010/001
By total energy a primitive cell, a run in another supercell lies below it, because the two supercells' parallel starts differ by more than its lead over that run. That can come from their k-meshes, or from a parallel start trapped in a higher state, which would flatter its supercell's orders, so this order may not be the lowest.


Our DFT code, HSE06, polymorph S4, the lowest order, run in supercell 100/010/001
Crystal: 56 atoms, lattice volume = 1380.041 Å³
Magnetization: 0.0000 μB (276.0000 up, 276.0000 down)
Absolute magnetization: 57.4014 μB (∫|ρ↑−ρ↓|, with the PAW one-centre terms)
E sigma→0 (E₀):  -243429.175752 eV

Our DFT code, HSE06, polymorph S4, a rival (ududdudu in 100/010/001), run in supercell 100/010/001
Crystal: 56 atoms, lattice volume = 1380.041 Å³
Magnetization: 0.0000 μB (276.0000 up, 276.0000 down)
Absolute magnetization: 57.4033 μB (∫|ρ↑−ρ↓|, with the PAW one-centre terms)
E sigma→0 (E₀):  -243429.175743 eV

That rival above the lowest order, polymorph S4. It is the closest among the orders that fit one supercell with the lowest, kept their moments before the hybrid and differ from it in the fitted pairs' alignments. The hybrid's difference is rounded to a hundredth of a meV
functional  meV a primitive cell
r²SCAN+U    0.022
HSE06       0.010



The lowest order after its own relaxation in r²SCAN+U+D4, polymorph S4
state         atoms  volume (Å³ an atom)  space group  E (eV)         gap (eV)  moments (μB)
lowest order  56     24.644               Pm           -243805.01412  1.246     Gd +7.03,+7.03,-7.02,-7.03,+7.03,+7.03,-7.03,-7.03



Our DFT code, the lowest of the runs with spin–orbit coupling, polymorph S4. Fully relativistic potentials give this energy a zero of its own
Magnetization: |M| = 0.0003 μB,  M = (+0.0000, +0.0002, +0.0002) μB
E sigma→0 (E₀):  -243291.620743 eV
--- Hubbard shell moments (per corrected site; Tr N in electrons; μ in μ_B) ---
  shell 0 (Gd): Tr N=7.0289  μ_S=(-0.0597, -6.7489, -1.6097)  μ_L=(-0.0001, -0.0141, -0.0034)  μ=(-0.0598, -6.7630, -1.6131)
  shell 1 (Gd): Tr N=7.0292  μ_S=(-0.0597, -6.7485, -1.6096)  μ_L=(-0.0001, -0.0143, -0.0034)  μ=(-0.0598, -6.7628, -1.6131)
  shell 2 (Gd): Tr N=7.0300  μ_S=(+0.0597, +6.7478, +1.6094)  μ_L=(+0.0001, +0.0143, +0.0034)  μ=(+0.0598, +6.7622, +1.6128)
  shell 3 (Gd): Tr N=7.0298  μ_S=(+0.0597, +6.7480, +1.6095)  μ_L=(+0.0001, +0.0144, +0.0035)  μ=(+0.0598, +6.7625, +1.6130)
  shell 4 (Gd): Tr N=7.0294  μ_S=(-0.0597, -6.7484, -1.6096)  μ_L=(-0.0001, -0.0141, -0.0034)  μ=(-0.0598, -6.7625, -1.6129)
  (the other shells' lines are left out)



Our DFT code, high-frequency dielectric tensor by linear response in HSE06, polymorph S4, and the hybrid's share of exact exchange
  6.441   -0.000    0.000
 -0.000    6.539    0.001
  0.000    0.001    6.952
3 / trace = 3 / 19.932 = 0.151
Our DFT code warned that the k-mesh looks too coarse for this response.

On the structure relaxed in r2SCAN+EpsX+D4, polymorph S4 (56 atoms, Pm, 24.523 Å³ an atom). The gaps are between the points of a coarse k-mesh, and so are upper limits
method and order                E (eV)         gap (eV)  net moment (μB)  moments (μB)
r2SCAN+EpsX+D4, lowest order    -243779.44983  2.039     0.0              Gd +7.01,+7.02,-7.01,-7.02,+7.02,+7.01,-7.02,-7.02
r2SCAN+EpsX+D4, parallel spins  -243779.42099  2.033     56.0             Gd +7.01,+7.01,+7.01,+7.01,+7.01,+7.01,+7.01,+7.01
HSE06+D4, lowest order          -243447.59441  1.697     0.0              Gd +7.00,+7.00,-7.00,-7.00,+7.00,+7.00,-7.00,-7.00

The lowest order's own cell after that relaxation, and its moments over 0.3 μB, polymorph S4
a =   3.8319   0.0001   0.0001  (Å; length 3.832)
b =  -0.0003  11.2183   0.0137  (Å; length 11.218)
c =  -0.0004  -0.1778  31.9468  (Å; length 31.947)
element  fractional position   moment (μB)
Gd       0.5113 0.5734 0.0776  +7.01
Gd       0.5110 0.0643 0.4220  +7.01
Gd       0.5110 0.7276 0.4558  -7.01
Gd       0.5112 0.2398 0.0411  -7.02
Gd       0.5110 0.5660 0.5733  +7.01
Gd       0.5113 0.0710 0.9254  +7.01
Gd       0.5112 0.7351 0.9596  -7.02
Gd       0.5110 0.2276 0.5400  -7.02

Starting structure, polymorph S5, from a relaxation in r²SCAN+rVV10 that didn't meet its tolerances
atoms  volume (Å³ an atom)
56     24.279

Our DFT code, linear response in r²SCAN+U, polymorph S5, in a first state, with U in = Gd 4.0 eV, cell repeated 1×1×1
Crystal: 56 atoms, lattice volume = 1359.635 Å³
Gd (atom 40 and its equivalents): n₀ = 7.0323, χ₀ = -0.0123 eV⁻¹, χ = -0.0120 eV⁻¹, U = 2.606 eV
Gd (atom 41 and its equivalents): n₀ = 7.0320, χ₀ = -0.0122 eV⁻¹, χ = -0.0119 eV⁻¹, U = 2.577 eV
Gd (atom 42 and its equivalents): n₀ = 7.0317, χ₀ = -0.0122 eV⁻¹, χ = -0.0119 eV⁻¹, U = 2.560 eV
Gd (atom 43 and its equivalents): n₀ = 7.0316, χ₀ = -0.0122 eV⁻¹, χ = -0.0118 eV⁻¹, U = 2.535 eV
Gd (atom 44 and its equivalents): n₀ = 7.0325, χ₀ = -0.0124 eV⁻¹, χ = -0.0120 eV⁻¹, U = 2.608 eV
Gd (atom 45 and its equivalents): n₀ = 7.0324, χ₀ = -0.0124 eV⁻¹, χ = -0.0120 eV⁻¹, U = 2.602 eV
Gd (atom 46 and its equivalents): n₀ = 7.0316, χ₀ = -0.0122 eV⁻¹, χ = -0.0118 eV⁻¹, U = 2.546 eV
Gd (atom 47 and its equivalents): n₀ = 7.0318, χ₀ = -0.0122 eV⁻¹, χ = -0.0119 eV⁻¹, U = 2.565 eV

Mean energy of the shell's filled levels (eV), polymorph S5, and the U at which r²SCAN+U meets HSE06: U in + (HSE06 − at U in) / (at U in + 1 − at U in)
element  measured from                      HSE06   at U in  at U in + 1  U (eV)
Gd       the mean of the filled S p levels  -4.022  -4.128   -4.664       3.8

Our DFT code, linear response in r²SCAN+U, polymorph S5, in the lowest state of the search below, with U in = Gd 3.8 eV, cell repeated 1×1×1
Crystal: 56 atoms, lattice volume = 1359.635 Å³
Gd (atom 40 and its equivalents): n₀ = 7.0335, χ₀ = -0.0129 eV⁻¹, χ = -0.0125 eV⁻¹, U = 2.666 eV
Gd (atom 41 and its equivalents): n₀ = 7.0331, χ₀ = -0.0128 eV⁻¹, χ = -0.0124 eV⁻¹, U = 2.651 eV
Gd (atom 42 and its equivalents): n₀ = 7.0328, χ₀ = -0.0128 eV⁻¹, χ = -0.0124 eV⁻¹, U = 2.618 eV
Gd (atom 43 and its equivalents): n₀ = 7.0327, χ₀ = -0.0128 eV⁻¹, χ = -0.0124 eV⁻¹, U = 2.592 eV
Gd (atom 44 and its equivalents): n₀ = 7.0337, χ₀ = -0.0130 eV⁻¹, χ = -0.0126 eV⁻¹, U = 2.683 eV
Gd (atom 45 and its equivalents): n₀ = 7.0335, χ₀ = -0.0130 eV⁻¹, χ = -0.0126 eV⁻¹, U = 2.671 eV
Gd (atom 46 and its equivalents): n₀ = 7.0327, χ₀ = -0.0128 eV⁻¹, χ = -0.0124 eV⁻¹, U = 2.606 eV
Gd (atom 47 and its equivalents): n₀ = 7.0329, χ₀ = -0.0128 eV⁻¹, χ = -0.0124 eV⁻¹, U = 2.623 eV

Mean energy of the shell's filled levels (eV), polymorph S5, and the U at which r²SCAN+U meets HSE06: U in + (HSE06 − at U in) / (at U in + 1 − at U in)
element  measured from                      HSE06   at U in  at U in + 1  U (eV)
Gd       the mean of the filled S p levels  -4.022  -4.02    -4.559       3.81

U by element, polymorph S5. The U used comes from the state before the last search, as the mean over that element's sites, and the last column is how far it moves when recalculated in that search's lowest state
element  U used (eV)  from              change (eV)
Gd       3.8          matched to HSE06  0.01

Occupation-matrix control in r²SCAN+U, polymorph S5, Gd with 7 electrons: 1 of 1 starts converged (its two orbital bases give 1 distinct high-spin filling), and the lowest 1 are listed
start                                              above lowest (eV an ion)  gap (eV)  moments (μB)
↑ x3 y3 z3 x(y2-z2) y(z2-x2) z(x2-y2) xyz, ↓ none  0.0000                    1.24      Gd |m| 7.01 to 7.02

Our DFT code, U-ramping in r²SCAN+U, polymorph S5 (some columns)
ramp step   1: up U = 0.0000 eV  F+E_penalty+E_count = -243797.94657577 eV  (n_scf = 27, accepted)
ramp step   2: up U = 0.2500 eV  F+E_penalty+E_count = -243797.87016958 eV  (n_scf = 9, accepted)
ramp step   3: up U = 0.5000 eV  F+E_penalty+E_count = -243797.79726708 eV  (n_scf = 9, accepted)
ramp step   4: up U = 1.0000 eV  F+E_penalty+E_count = -243797.66114493 eV  (n_scf = 11, accepted)
ramp step   5: up U = 1.5000 eV  F+E_penalty+E_count = -243797.53667678 eV  (n_scf = 10, accepted)
ramp step   6: up U = 2.2500 eV  F+E_penalty+E_count = -243797.36892949 eV  (n_scf = 11, accepted)
ramp step   7: up U = 3.0000 eV  F+E_penalty+E_count = -243797.22057042 eV  (n_scf = 10, accepted)
ramp step   8: up U = 3.7500 eV  F+E_penalty+E_count = -243797.08847159 eV  (n_scf = 10, accepted)
ramp step   9: up U = 3.8000 eV  F+E_penalty+E_count = -243797.08017796 eV  (n_scf = 7, accepted)

The routes to the ground state at that U, polymorph S5. Each is named for its start, which the run is free to leave. The fillings tried have the nominal charge's count of electrons, or one within an electron of it. Where none of them beat the state that the search began with, an element's lowest filling is that state's
route                          E (eV)         gap (eV)  moments (μB)
lowest of all                  -243797.08018  1.24      Gd +7.01,+7.01,+7.01,+7.02,+7.01,+7.01,+7.02,+7.01
each element's lowest filling  -243797.08017  1.239     Gd +7.01,+7.01,+7.01,+7.02,+7.01,+7.01,+7.02,+7.01
Our code's search              -243797.08018  1.24      Gd +7.01,+7.01,+7.01,+7.02,+7.01,+7.01,+7.02,+7.01
U-ramping                      -243797.08018  1.24      Gd +7.01,+7.01,+7.01,+7.02,+7.01,+7.01,+7.02,+7.01

The state that goes on, after relaxation of the cell and atoms in r²SCAN+U+D4, polymorph S5
state      atoms  volume (Å³ an atom)  space group  E (eV)         gap (eV)  moments (μB)
filling 1  56     24.845               Pm           -243795.82409  1.272     Gd +7.02,+7.02,+7.01,+7.02,+7.02,+7.02,+0.99,+0.99

The primitive cell to which the supercells and wavevectors below refer, and its spins, polymorph S5. An atom of Gd ended this relaxation with a far smaller moment than the search's lowest state has, so this is probably an excited state, and what is calculated from it is unreliable
a =   3.8225  -0.0003  -0.0002  (Å; length 3.823)
b =   0.0015  11.2255  -0.0089  (Å; length 11.225)
c =   0.0045   0.2362  32.4246  (Å; length 32.425)
element  fractional position   moment (μB)
Gd       0.4711 0.4287 0.7041  +7.02
Gd       0.4712 0.9309 0.5537  +7.02
Gd       0.4712 0.2694 0.5873  +7.01
Gd       0.4711 0.7689 0.6708  +7.02
Gd       0.4707 0.4184 0.2017  +7.02
Gd       0.4708 0.9203 0.0524  +7.02
Gd       0.4708 0.2581 0.0855  +0.99
Gd       0.4707 0.7567 0.1685  +0.99









The lowest order after its own relaxation in r²SCAN+U+D4, polymorph S5. An atom of Gd ended this relaxation with a far smaller moment than the search's lowest state has, so this is probably an excited state, and what is calculated from it is unreliable
state         atoms  volume (Å³ an atom)  space group  E (eV)         gap (eV)  moments (μB)
lowest order  56     24.845               Pm           -243795.84128  1.279     Gd +7.03,+7.03,-7.02,-7.03,+7.02,+7.02,-0.99,-1.00



Our DFT code, the lowest of the runs with spin–orbit coupling, polymorph S5. Fully relativistic potentials give this energy a zero of its own
Magnetization: |M| = 0.0001 μB,  M = (+0.0000, -0.0001, -0.0001) μB
E sigma→0 (E₀):  -243291.700308 eV
--- Hubbard shell moments (per corrected site; Tr N in electrons; μ in μ_B) ---
  shell 0 (Gd): Tr N=7.0316  μ_S=(-0.0000, +6.9355, +0.0000)  μ_L=(-0.0000, +0.0148, +0.0000)  μ=(-0.0000, +6.9503, +0.0001)
  shell 1 (Gd): Tr N=7.0311  μ_S=(+0.0000, +6.9360, -0.0000)  μ_L=(+0.0000, +0.0148, -0.0000)  μ=(+0.0000, +6.9508, -0.0001)
  shell 2 (Gd): Tr N=7.0317  μ_S=(-0.0000, -6.9355, +0.0000)  μ_L=(-0.0000, -0.0151, -0.0001)  μ=(-0.0000, -6.9506, -0.0001)
  shell 3 (Gd): Tr N=7.0314  μ_S=(-0.0000, -6.9359, +0.0000)  μ_L=(-0.0000, -0.0151, +0.0001)  μ=(-0.0000, -6.9510, +0.0001)
  shell 4 (Gd): Tr N=7.0316  μ_S=(+0.0000, +6.9354, +0.0000)  μ_L=(+0.0000, +0.0149, +0.0001)  μ=(+0.0000, +6.9503, +0.0001)
  (the other shells' lines are left out)

Our DFT code, high-frequency dielectric response in HSE06, polymorph S5
The run gave no tensor, so it sets no share of exact exchange, and the final method is HSE06+D4.



Starting structure, polymorph S6, from a relaxation in r²SCAN+rVV10 that didn't meet its tolerances
atoms  volume (Å³ an atom)
56     24.190

Our DFT code, linear response in r²SCAN+U, polymorph S6, in a first state, with U in = Gd 4.0 eV, cell repeated 1×1×1
Crystal: 56 atoms, lattice volume = 1354.635 Å³
Gd (atom 40 and its equivalents): n₀ = 7.0319, χ₀ = -0.0122 eV⁻¹, χ = -0.0118 eV⁻¹, U = 2.552 eV
Gd (atom 41 and its equivalents): n₀ = 7.0321, χ₀ = -0.0123 eV⁻¹, χ = -0.0119 eV⁻¹, U = 2.562 eV
Gd (atom 42 and its equivalents): n₀ = 7.0318, χ₀ = -0.0122 eV⁻¹, χ = -0.0119 eV⁻¹, U = 2.525 eV
Gd (atom 43 and its equivalents): n₀ = 7.0313, χ₀ = -0.0121 eV⁻¹, χ = -0.0117 eV⁻¹, U = 2.475 eV
Gd (atom 44 and its equivalents): n₀ = 7.0320, χ₀ = -0.0122 eV⁻¹, χ = -0.0119 eV⁻¹, U = 2.562 eV
Gd (atom 45 and its equivalents): n₀ = 7.0322, χ₀ = -0.0122 eV⁻¹, χ = -0.0119 eV⁻¹, U = 2.570 eV
Gd (atom 46 and its equivalents): n₀ = 7.0316, χ₀ = -0.0121 eV⁻¹, χ = -0.0118 eV⁻¹, U = 2.505 eV
Gd (atom 47 and its equivalents): n₀ = 7.0321, χ₀ = -0.0123 eV⁻¹, χ = -0.0119 eV⁻¹, U = 2.553 eV

Mean energy of the shell's filled levels (eV), polymorph S6, and the U at which r²SCAN+U meets HSE06: U in + (HSE06 − at U in) / (at U in + 1 − at U in)
element  measured from                      HSE06   at U in  at U in + 1  U (eV)
Gd       the mean of the filled S p levels  -4.005  -3.746   -4.647       4.29

Our DFT code, linear response in r²SCAN+U, polymorph S6, in the lowest state of the search below, with U in = Gd 4.29 eV, cell repeated 1×1×1
Crystal: 56 atoms, lattice volume = 1354.635 Å³
Gd (atom 40 and its equivalents): n₀ = 7.0304, χ₀ = -0.0114 eV⁻¹, χ = -0.0111 eV⁻¹, U = 2.419 eV
Gd (atom 41 and its equivalents): n₀ = 7.0305, χ₀ = -0.0115 eV⁻¹, χ = -0.0112 eV⁻¹, U = 2.433 eV
Gd (atom 42 and its equivalents): n₀ = 7.0303, χ₀ = -0.0114 eV⁻¹, χ = -0.0111 eV⁻¹, U = 2.404 eV
Gd (atom 43 and its equivalents): n₀ = 7.0298, χ₀ = -0.0113 eV⁻¹, χ = -0.0110 eV⁻¹, U = 2.345 eV
Gd (atom 44 and its equivalents): n₀ = 7.0305, χ₀ = -0.0114 eV⁻¹, χ = -0.0111 eV⁻¹, U = 2.421 eV
Gd (atom 45 and its equivalents): n₀ = 7.0307, χ₀ = -0.0115 eV⁻¹, χ = -0.0111 eV⁻¹, U = 2.447 eV
Gd (atom 46 and its equivalents): n₀ = 7.0301, χ₀ = -0.0114 eV⁻¹, χ = -0.0111 eV⁻¹, U = 2.380 eV
Gd (atom 47 and its equivalents): n₀ = 7.0306, χ₀ = -0.0115 eV⁻¹, χ = -0.0112 eV⁻¹, U = 2.428 eV

Mean energy of the shell's filled levels (eV), polymorph S6, and the U at which r²SCAN+U meets HSE06: U in + (HSE06 − at U in) / (at U in + 1 − at U in)
element  measured from                      HSE06   at U in  at U in + 1  U (eV)
Gd       the mean of the filled S p levels  -4.005  -4.266   -4.799       3.8

U by element, polymorph S6. The U used comes from the state before the last search, as the mean over that element's sites, and the last column is how far it moves when recalculated in that search's lowest state
element  U used (eV)  from              change (eV)
Gd       4.29         matched to HSE06  -0.49

Occupation-matrix control in r²SCAN+U, polymorph S6, Gd with 7 electrons: 1 of 1 starts converged (its two orbital bases give 1 distinct high-spin filling), and the lowest 1 are listed
start                                              above lowest (eV an ion)  gap (eV)  moments (μB)
↑ x3 y3 z3 x(y2-z2) y(z2-x2) z(x2-y2) xyz, ↓ none  0.0000                    1.21      Gd |m| 7.02 to 7.02

Our DFT code, U-ramping in r²SCAN+U, polymorph S6 (some columns)
ramp step   1: up U = 0.0000 eV  F+E_penalty+E_count = -243798.02452862 eV  (n_scf = 29, accepted)
ramp step   2: up U = 0.2500 eV  F+E_penalty+E_count = -243797.94841169 eV  (n_scf = 9, accepted)
ramp step   3: up U = 0.5000 eV  F+E_penalty+E_count = -243797.87578075 eV  (n_scf = 9, accepted)
ramp step   4: up U = 1.0000 eV  F+E_penalty+E_count = -243797.74015208 eV  (n_scf = 10, accepted)
ramp step   5: up U = 1.5000 eV  F+E_penalty+E_count = -243797.61611718 eV  (n_scf = 10, accepted)
ramp step   6: up U = 2.2500 eV  F+E_penalty+E_count = -243797.44892184 eV  (n_scf = 11, accepted)
ramp step   7: up U = 3.0000 eV  F+E_penalty+E_count = -243797.30101600 eV  (n_scf = 10, accepted)
ramp step   8: up U = 3.7500 eV  F+E_penalty+E_count = -243797.16929002 eV  (n_scf = 10, accepted)
ramp step   9: up U = 4.2900 eV  F+E_penalty+E_count = -243797.08302823 eV  (n_scf = 10, accepted)

The routes to the ground state at that U, polymorph S6. Each is named for its start, which the run is free to leave. The fillings tried have the nominal charge's count of electrons, or one within an electron of it. Where none of them beat the state that the search began with, an element's lowest filling is that state's
route                          E (eV)         gap (eV)  moments (μB)
lowest of all                  -243797.08303  1.206     Gd +7.02,+7.02,+7.02,+7.02,+7.02,+7.02,+7.02,+7.02
each element's lowest filling  -243797.08303  1.206     Gd +7.02,+7.02,+7.02,+7.02,+7.02,+7.02,+7.02,+7.02
Our code's search              -243797.08303  1.206     Gd +7.02,+7.02,+7.02,+7.02,+7.02,+7.02,+7.02,+7.02
U-ramping                      -243797.08303  1.206     Gd +7.02,+7.02,+7.02,+7.02,+7.02,+7.02,+7.02,+7.02

The state that goes on, after relaxation of the cell and atoms in r²SCAN+U+D4, polymorph S6
state      atoms  volume (Å³ an atom)  space group  E (eV)         gap (eV)  moments (μB)
filling 1  56     24.785               Pm           -243804.94439  1.276     Gd +7.02,+7.02,+7.02,+7.02,+7.02,+7.02,+7.02,+7.02

The primitive cell to which the supercells and wavevectors below refer, and its spins, polymorph S6
a =  -0.0001  -3.8222   0.0003  (Å; length 3.822)
b = -16.2028  -0.0005  -0.0078  (Å; length 16.203)
c =   0.1543   0.0015 -22.4119  (Å; length 22.412)
element  fractional position   moment (μB)
Gd       0.4999 0.5983 0.7832  +7.02
Gd       0.4995 0.8974 0.5334  +7.02
Gd       0.4998 0.8334 0.8638  +7.02
Gd       0.4996 0.6624 0.6124  +7.02
Gd       0.4995 0.5989 0.2818  +7.02
Gd       0.4995 0.9008 0.0340  +7.02
Gd       0.4995 0.8308 0.3638  +7.02
Gd       0.4996 0.6686 0.1138  +7.01

Collinear spin orders in r²SCAN+U, polymorph S6: the lowest 14 of 32, each against parallel spins in its own supercell (rows of the matrix on the primitive cell)
supercell    spins             above parallel (meV a primitive cell)  gap (eV)
100/010/001  uudduudd          -33.451                                1.28
100/010/001  uuuddddu          -27.756                                1.29
100/010/001  udddduuu          -27.574                                1.30
100/010/001  uudduddd          -24.974                                1.28
100/010/001  udduduud          -24.087                                1.29
100/020/001  duududduudduduud  -24.059                                1.30
100/010/001  udududud          -23.354                                1.30
100/010/001  ududuuud          -21.544                                1.28
110/020/001  uuduuuuuddddddud  -20.034                                1.29
101/010/002  dddduuuuuuuudddd  -19.978                                1.27
100/010/001  uuduuudu          -19.289                                1.28
110/020/001  uuuuduuududddddd  -18.434                                1.29
110/020/001  uuduududududdudu  -18.250                                1.29
110/020/001  udduudduduudduud  -17.143                                1.30

The order that is called the lowest from here on, polymorph S6
uudduudd in 100/010/001
By total energy a primitive cell, a run in another supercell lies below it, because the two supercells' parallel starts differ by more than its lead over that run. That can come from their k-meshes, or from a parallel start trapped in a higher state, which would flatter its supercell's orders, so this order may not be the lowest.


Our DFT code, HSE06, polymorph S6, the lowest order, run in supercell 100/010/001
Crystal: 56 atoms, lattice volume = 1387.979 Å³
Magnetization: 0.0000 μB (276.0000 up, 276.0000 down)
Absolute magnetization: 57.4008 μB (∫|ρ↑−ρ↓|, with the PAW one-centre terms)
E sigma→0 (E₀):  -243429.234884 eV

Our DFT code, HSE06, polymorph S6, a rival (uuuddddu in 100/010/001), run in supercell 100/010/001
Crystal: 56 atoms, lattice volume = 1387.979 Å³
Magnetization: 0.0000 μB (276.0000 up, 276.0000 down)
Absolute magnetization: 57.4112 μB (∫|ρ↑−ρ↓|, with the PAW one-centre terms)
E sigma→0 (E₀):  -243429.231470 eV

That rival above the lowest order, polymorph S6. It is the closest among the orders that fit one supercell with the lowest, kept their moments before the hybrid and differ from it in the fitted pairs' alignments. The hybrid's difference is rounded to a hundredth of a meV
functional  meV a primitive cell
r²SCAN+U    5.695
HSE06       3.410

Classical Monte Carlo on the fitted couplings, without anisotropy, polymorph S6. Those that aren't determined keep the damped fit's own values. The order parameter m is the root of the spins' share in their strongest wavevector, and the other columns are the largest cell's. χ is from the net moment's mean square with nothing subtracted, so in a cell with a net moment it grows with the cell
T (K)  m, 320 spins  m, 1024 spins  m, 4224 spins  C (k_B a spin)  χ (μB/T a spin)  net moment / saturation  wavevector
0.824  0.899         0.800          0.856          1.01            0.242            0.002                    0 0.5 0
1.09   0.919         0.786          0.723          1.15            0.274            0.002                    0 0.5 0
1.45   0.806         0.727          0.690          1.08            0.245            0.003                    0 0.5 0
1.93   0.805         0.774          0.593          1.10            0.289            0.003                    0 0.5 0
2.38   0.765         0.668          0.685          0.97            0.309            0.004                    0 0.5 0
3.16   0.783         0.611          0.679          1.06            0.304            0.004                    0 0.333 0
4.19   0.750         0.645          0.589          1.43            0.296            0.005                    0 0.167 0
5.19   0.683         0.595          0.527          1.08            0.327            0.006                    0 0.333 0
6.88   0.629         0.580          0.435          1.68            0.371            0.007                    0 0.333 0
9.13   0.461         0.403          0.263          1.82            0.403            0.008                    0 0.167 0
11.3   0.307         0.224          0.127          1.07            0.364            0.009                    0 0.167 0
15     0.272         0.178          0.097          0.44            0.341            0.010                    0 0.333 0.75
19.9   0.267         0.164          0.088          0.18            0.317            0.011                    0 0.333 0
